# Excerpts of the DFT runs: K6CaPbSe4O12F2

Calculated with VASP (r²SCAN+rVV10).

The nominal charges in K6CaPbSe4O12F2 are K +1, Ca +2, Pb +2, Se +4, O -2 and F -1.

VASP, the last line of OSZICAR for every state that had DFT:
polymorph F1, state F1-1, 52 atoms: 1 F= -.59210226E+03 E0= -.59210226E+03  d E =-.235990E-40
    E0 / atoms = -592.10226 / 52 = -11.38658 eV
polymorph F1, state F1-2, 52 atoms: 1 F= -.59210234E+03 E0= -.59210234E+03  d E =-.165691E-44
    E0 / atoms = -592.10234 / 52 = -11.38658 eV
polymorph F1, state F1-3, 52 atoms: 1 F= -.59209989E+03 E0= -.59209989E+03  d E =-.101137E-18
    E0 / atoms = -592.09989 / 52 = -11.38654 eV
polymorph F3, state F3-1, 26 atoms: 1 F= -.29603723E+03 E0= -.29603723E+03  d E =-.191666E-28
    E0 / atoms = -296.03723 / 26 = -11.38605 eV
polymorph F3, state F3-9, 52 atoms: 1 F= -.59200850E+03 E0= -.59200850E+03  d E =-.723128E-26
    E0 / atoms = -592.00850 / 52 = -11.38478 eV
polymorph F1, state F1-6, 52 atoms: 1 F= -.59196844E+03 E0= -.59196844E+03  d E =-.325290E-21
    E0 / atoms = -591.96844 / 52 = -11.38401 eV
polymorph F1, state F1-21, 52 atoms: 1 F= -.59186734E+03 E0= -.59186734E+03  d E =-.828932E-35
    E0 / atoms = -591.86734 / 52 = -11.38206 eV
polymorph F1, state F1-34, 52 atoms: 1 F= -.59183617E+03 E0= -.59183617E+03  d E =-.770716E-47
    E0 / atoms = -591.83617 / 52 = -11.38146 eV
polymorph F3, state F3-22, 52 atoms: 1 F= -.59179545E+03 E0= -.59179545E+03  d E =-.440689E-22
    E0 / atoms = -591.79545 / 52 = -11.38068 eV
polymorph F2, state F2-1, 26 atoms: 1 F= -.29586765E+03 E0= -.29586765E+03  d E =-.585058E-26
    E0 / atoms = -295.86765 / 26 = -11.37953 eV
polymorph F3, state F3-47, 52 atoms: 1 F= -.59171039E+03 E0= -.59171039E+03  d E =-.126348E-24
    E0 / atoms = -591.71039 / 52 = -11.37905 eV
polymorph F1, state F1-120, 52 atoms: 1 F= -.59155341E+03 E0= -.59155341E+03  d E =-.383947E-18
    E0 / atoms = -591.55341 / 52 = -11.37603 eV
polymorph S512, state S512, 26 atoms: 1 F= -.29565029E+03 E0= -.29565029E+03  d E =-.705255E-31
    E0 / atoms = -295.65029 / 26 = -11.37116 eV
polymorph F2, state F2-13, 52 atoms: 1 F= -.59127903E+03 E0= -.59127903E+03  d E =-.122832E-20
    E0 / atoms = -591.27903 / 52 = -11.37075 eV
polymorph S803, state S803, 52 atoms: 1 F= -.59123769E+03 E0= -.59123769E+03  d E =-.109660E-85
    E0 / atoms = -591.23769 / 52 = -11.36996 eV
polymorph F1, state F1-SQS, 52 atoms: 1 F= -.59053715E+03 E0= -.59053715E+03  d E =-.331739-133
    E0 / atoms = -590.53715 / 52 = -11.35648 eV
polymorph F4, state F4-1, 52 atoms: 1 F= -.59006096E+03 E0= -.59006096E+03  d E =-.258036-105
    E0 / atoms = -590.06096 / 52 = -11.34733 eV
polymorph F4, state F4-119, 52 atoms: 1 F= -.58959864E+03 E0= -.58959864E+03  d E =-.392161E-21
    E0 / atoms = -589.59864 / 52 = -11.33844 eV
The same for the competing phases that are in no reaction up to 1200 K:
CaO, 2 atoms: 1 F= -.24030577E+02 E0= -.24030577E+02  d E =-.889548E-44
    E0 / atoms = -24.03058 / 2 = -12.01529 eV
CaK2O6Se2, 11 atoms: 1 F= -.11133980E+03 E0= -.11133980E+03  d E =-.931826E-11
    E0 / atoms = -111.33980 / 11 = -10.12180 eV
CaF3K, 20 atoms: 1 F= -.18816953E+03 E0= -.18816953E+03  d E =-.939812E-13
    E0 / atoms = -188.16953 / 20 = -9.40848 eV
OPb, 8 atoms: 1 F= -.25541035E+03 E0= -.25541035E+03  d E =-.960192E-86
    E0 / atoms = -255.41035 / 8 = -31.92629 eV
FK (a lone molecule), 2 atoms: 1 F= -.14358538E+02 E0= -.14358538E+02  d E =-.943365E-30
    E0 / atoms = -14.35854 / 2 = -7.17927 eV
OPb (a lone molecule), 2 atoms: 1 F= -.60481561E+02 E0= -.60481561E+02  d E =-.413880-135
    E0 / atoms = -60.48156 / 2 = -30.24078 eV

VASP's OSZICAR for state F1-3:
       N       E                     dE             d eps       ncg     rms          rms(c)
DAV:   1    -0.592116728858E+03   -0.59212E+03   -0.71004E+00 10425   0.126E+01    0.243E+00
DAV:   2    -0.592104469787E+03    0.12259E-01   -0.65449E-01 14430   0.347E+00    0.245E+00
DAV:   3    -0.592104093161E+03    0.37663E-03   -0.42905E-02 14130   0.771E-01    0.199E+00
DAV:   4    -0.592100899623E+03    0.31935E-02   -0.12393E-02 14640   0.569E-01    0.518E-01
DAV:   5    -0.592099752814E+03    0.11468E-02   -0.70707E-03 15120   0.376E-01    0.328E-01
DAV:   6    -0.592099955151E+03   -0.20234E-03   -0.23379E-03 13650   0.156E-01    0.187E-01
DAV:   7    -0.592099889652E+03    0.65499E-04   -0.33861E-04 14040   0.114E-01    0.758E-02
DAV:   8    -0.592099889125E+03    0.52704E-06   -0.11113E-04 11895   0.534E-02
   1 F= -.59209989E+03 E0= -.59209989E+03  d E =-.667786E-42

VASP's OUTCAR for state F1-3, positions and forces, with the atoms in the order O O O O O O O O O O O O O O O O O O O O O O O O F F F F K K K K K K K K K K K K Ca Ca Se Se Se Se Se Se Se Se Pb Pb:
 POSITION                                       TOTAL-FORCE (eV/Angst)
 -----------------------------------------------------------------------------------
      2.59798      3.16430      7.80567        -0.015978      0.013781      0.015032
      4.65928      3.81148      9.38553        -0.012487      0.000125      0.002442
      5.84158      5.74325     14.03106         0.000470      0.004969      0.021186
      8.73694      8.64819     11.68696         0.011351     -0.003013      0.001363
      4.61632      7.49953     10.69234        -0.020777     -0.001861      0.005579
     10.82117      9.27017     13.25128         0.006278     -0.009112     -0.014438
      6.96026      3.48286     11.62510         0.008103      0.019792     -0.005530
      8.67762      4.96667     12.96401         0.004471     -0.012933      0.013008
      8.75792      4.95374     10.34836         0.020976      0.009656     -0.022607
      4.69881      7.62567      8.07527         0.006950      0.003390     -0.005800
      6.36124      5.19598      0.00078        -0.002853      0.004182      0.008544
      6.49224      8.93455      9.49092        -0.004886     -0.016473     -0.001200
      0.93024      2.48325      0.44417         0.001075      0.002678      0.001266
      2.85414      1.76089      2.08783        -0.002070      0.026854     -0.012699
      4.60936      4.53542      6.84732         0.004457     -0.009810     -0.017123
      8.15421      8.12082      4.82216         0.015313     -0.019172     -0.015159
      3.44274      6.07858      3.69073        -0.010818      0.014441      0.005868
      9.99294      7.15305      6.43688         0.003124     -0.013551      0.002760
      5.22016      2.69312      4.07530        -0.023705     -0.005111     -0.012369
      7.34170      3.03693      5.64387         0.016022     -0.021186      0.005912
      7.50015      3.68702      3.09624        -0.005244      0.010198     -0.004843
      3.64758      6.81551      1.16931         0.003509      0.013628     -0.029214
      7.47865      6.71644      6.97327        -0.007918      0.025003     -0.003215
      5.75395      7.07701      2.76825         0.007112     -0.002968      0.007902
      4.10540      2.37993     12.16763        -0.001215     -0.002277      0.000552
      9.28332     10.10773      8.88957         0.000104      0.000895     -0.001192
      5.12738      9.35151      5.07491        -0.001757      0.001237     -0.001210
      5.81336      0.38814      1.73947         0.000341     -0.000121      0.002059
      8.42246     11.02693     14.16237         0.001070      0.002315      0.004743
      7.21471      4.23836      8.12302        -0.001494      0.001293      0.000393
      4.16837     10.43604     10.50114        -0.000486      0.002689     -0.001460
      3.98711      5.08387     11.85830         0.000336      0.000566      0.001924
      6.17510      8.25082     12.91895         0.000068     -0.004720      0.002950
      4.89228      1.48503      6.93197         0.000335     -0.002015     -0.005340
      0.68626      0.66918      3.35682        -0.000586     -0.000565      0.003541
      8.28841      6.14862      2.01630        -0.001412      0.000887      0.000945
      2.49808      2.84701     14.01745         0.001850     -0.002306      0.005922
      3.45255      9.65190      6.95707         0.000832      0.004058     -0.005600
      9.37632      7.39784      9.19835        -0.000607     -0.003387     -0.002375
      2.67802      3.60474      4.77763        -0.003349     -0.002874     -0.003354
      7.84049     10.45376     10.54021        -0.000787      0.001214      0.000206
      4.35437      0.66928      3.42394        -0.002192     -0.000482     -0.001812
      9.80837      7.99656     12.83234        -0.020423     -0.002251      0.012793
      3.57912      4.45930      8.24274         0.027976      0.007446     -0.014477
      5.73142      7.41704      9.42349         0.017087      0.013322      0.000363
      7.63624      5.04309     11.61082        -0.028339     -0.011283      0.019651
      2.37701      3.07509      1.12850        -0.009260     -0.025456      0.000975
      4.50943      5.98592      2.35846        -0.003714     -0.031572      0.005741
      6.44998      3.81031      4.44271         0.022804      0.025567      0.016066
      8.54830      6.69590      5.65685        -0.000128     -0.002367      0.013443
      4.94464      6.67166      5.88507        -0.007688     -0.001908      0.015928
      5.99298      3.06552      0.95222         0.008160     -0.001413     -0.018041
 -----------------------------------------------------------------------------------
    total drift:                               -0.003981      0.002152      0.006031
